# Excerpts of the DFT runs: KY6AgAuBr21

Calculated with VASP (r²SCAN+rVV10).

The nominal charges in KY6AgAuBr21 are K +1, Y +3, Ag +1, Au +1 and Br -1.

VASP, the last line of OSZICAR for every state that had DFT:
polymorph F3-1, state F3-1, 60 atoms: 1 F= -.10538585E+04 E0= -.10538585E+04  d E =-.206675E-93
    E0 / atoms = -1053.85850 / 60 = -17.56431 eV
polymorph F2, state F2-1, 60 atoms: 1 F= -.10538575E+04 E0= -.10538575E+04  d E =-.121503E-27
    E0 / atoms = -1053.85750 / 60 = -17.56429 eV
polymorph F1, state F1-1, 60 atoms: 1 F= -.10538445E+04 E0= -.10538445E+04  d E =-.105293E-24
    E0 / atoms = -1053.84450 / 60 = -17.56407 eV
polymorph F2-6, state F2-6, 60 atoms: 1 F= -.10538420E+04 E0= -.10538420E+04  d E =-.434385E-22
    E0 / atoms = -1053.84200 / 60 = -17.56403 eV
polymorph F2, state F2-2, 60 atoms: 1 F= -.10538263E+04 E0= -.10538263E+04  d E =-.113671E-44
    E0 / atoms = -1053.82630 / 60 = -17.56377 eV
polymorph F2-3, state F2-3, 60 atoms: 1 F= -.10538259E+04 E0= -.10538259E+04  d E =-.263827E-24
    E0 / atoms = -1053.82590 / 60 = -17.56377 eV
polymorph F2-4, state F2-4, 60 atoms: 1 F= -.10538239E+04 E0= -.10538239E+04  d E =-.136524E-36
    E0 / atoms = -1053.82390 / 60 = -17.56373 eV
polymorph F3, state F3-2, 60 atoms: 1 F= -.10537474E+04 E0= -.10537474E+04  d E =-.424060E-15
    E0 / atoms = -1053.74740 / 60 = -17.56246 eV
polymorph S16, state S16, 60 atoms: 1 F= -.10537374E+04 E0= -.10537374E+04  d E =-.126779E-94
    E0 / atoms = -1053.73740 / 60 = -17.56229 eV
polymorph F1, state F1-3, 60 atoms: 1 F= -.10537337E+04 E0= -.10537337E+04  d E =-.963206E-69
    E0 / atoms = -1053.73370 / 60 = -17.56223 eV
polymorph S25, state S25, 60 atoms: 1 F= -.10537186E+04 E0= -.10537186E+04  d E =-.123677E-11
    E0 / atoms = -1053.71860 / 60 = -17.56198 eV
polymorph F1, state F3-3, 60 atoms: 1 F= -.10536591E+04 E0= -.10536591E+04  d E =-.588225E-73
    E0 / atoms = -1053.65910 / 60 = -17.56099 eV
polymorph F2, state F2-13, 60 atoms: 1 F= -.10535940E+04 E0= -.10535940E+04  d E =-.267097E-18
    E0 / atoms = -1053.59400 / 60 = -17.55990 eV
polymorph F3, state F3-6, 60 atoms: 1 F= -.10535903E+04 E0= -.10535903E+04  d E =-.512505E-34
    E0 / atoms = -1053.59030 / 60 = -17.55984 eV
polymorph S123, state S123, 60 atoms: 1 F= -.10534942E+04 E0= -.10534942E+04  d E =-.182787E-22
    E0 / atoms = -1053.49420 / 60 = -17.55824 eV
polymorph F1, state F1-7, 60 atoms: 1 F= -.10534821E+04 E0= -.10534821E+04  d E =-.913772E-39
    E0 / atoms = -1053.48210 / 60 = -17.55804 eV
polymorph F1, state F1-11, 60 atoms: 1 F= -.10534539E+04 E0= -.10534539E+04  d E =-.822118E-33
    E0 / atoms = -1053.45390 / 60 = -17.55757 eV
polymorph F1, state F1-SQS, 60 atoms: 1 F= -.10531595E+04 E0= -.10531595E+04  d E =-.378533E-29
    E0 / atoms = -1053.15950 / 60 = -17.55266 eV
polymorph S1208, state S1208, 60 atoms: 1 F= -.10529014E+04 E0= -.10529014E+04  d E =-.309349E-27
    E0 / atoms = -1052.90140 / 60 = -17.54836 eV
polymorph S1391, state S1391, 60 atoms: 1 F= -.10525824E+04 E0= -.10525824E+04  d E =-.806030E-21
    E0 / atoms = -1052.58240 / 60 = -17.54304 eV
The same for the competing phases that are in no reaction up to 1200 K:
BrK (a lone molecule), 2 atoms: 1 F= -.23031790E+02 E0= -.23031790E+02  d E =-.502212E-15
    E0 / atoms = -23.03179 / 2 = -11.51590 eV
AgBr (a lone molecule), 2 atoms: 1 F= -.30247180E+02 E0= -.30247180E+02  d E =-.541409E-11
    E0 / atoms = -30.24718 / 2 = -15.12359 eV
Br3Y (a lone molecule), 4 atoms: 1 F= -.64927479E+02 E0= -.64927479E+02  d E =-.439379E-29
    E0 / atoms = -64.92748 / 4 = -16.23187 eV

VASP's OSZICAR for state F2-1:
       N       E                     dE             d eps       ncg     rms          rms(c)
DAV:   1    -0.105400412088E+04   -0.10540E+04   -0.10900E+01  6736   0.103E+01    0.555E+00
DAV:   2    -0.105389657253E+04    0.10755E+00   -0.10095E+00  9160   0.375E+00    0.303E+00
DAV:   3    -0.105385891536E+04    0.37657E-01   -0.35437E-01  8904   0.222E+00    0.240E+00
DAV:   4    -0.105386129859E+04   -0.23832E-02   -0.54609E-02  8360   0.680E-01    0.238E+00
DAV:   5    -0.105385905254E+04    0.22461E-02   -0.13478E-02  8656   0.117E+00    0.135E+00
DAV:   6    -0.105386177905E+04   -0.27265E-02   -0.41666E-02  8944   0.101E+00    0.108E+00
DAV:   7    -0.105385720597E+04    0.45731E-02   -0.11631E-02  8808   0.986E-01    0.752E-01
DAV:   8    -0.105385729778E+04   -0.91803E-04   -0.10533E-02  9360   0.343E-01    0.421E-01
DAV:   9    -0.105385751790E+04   -0.22012E-03   -0.55142E-04  8816   0.107E-01    0.275E-01
DAV:  10    -0.105385745998E+04    0.57914E-04   -0.60220E-04  6968   0.274E-01    0.454E-02
DAV:  11    -0.105385753066E+04   -0.70680E-04   -0.79321E-04  8336   0.710E-02    0.714E-02
DAV:  12    -0.105385751308E+04    0.17579E-04   -0.15651E-05  3968   0.319E-02
   1 F= -.10538575E+04 E0= -.10538575E+04  d E =-.121503E-27

VASP's OUTCAR for state F2-1, positions and forces, with the atoms in the order K K Br Br Br Br Br Br Br Br Br Br Br Br Br Br Br Br Br Br Br Br Br Br Br Br Br Br Br Br Br Br Br Br Br Br Br Br Br Br Br Br Br Br Y Y Y Y Y Y Y Y Y Y Y Y Ag Ag Au Au:
 POSITION                                       TOTAL-FORCE (eV/Angst)
 -----------------------------------------------------------------------------------
      1.45290      0.89975      0.95537         0.001267     -0.001116     -0.000393
     10.93071      3.49371      4.05945        -0.001967      0.002971      0.001589
     12.95776     11.54416     12.48633        -0.003244     -0.000728     -0.002687
     12.54068      2.71833     13.71036        -0.003851      0.001986     -0.001383
      3.31452      7.71499     12.19005         0.001662      0.000793     -0.002271
      6.13985     10.90329     13.42956         0.010651     -0.006467      0.001590
      9.41110      1.95169      8.93416        -0.000336     -0.002511      0.000618
     11.74624      4.84729     10.63191        -0.000614      0.001473      0.000331
      5.37212      4.91203      4.47009        -0.002345      0.003036      0.000083
      5.86716      3.14612      0.82206         0.002693     -0.001428      0.000335
      8.59723      4.18907      6.05979         0.003148     -0.000457      0.002743
      8.19124      5.69558      9.52840        -0.000949      0.000183     -0.000619
      4.82689      6.92191      1.24591         0.006363      0.000718      0.001207
      4.07114      5.74877     15.28868         0.000195      0.001007     -0.001741
      7.18534      7.10358     13.00086        -0.011664      0.006220     -0.001970
      8.66945      3.58864     12.86056         0.008418     -0.001719      0.002773
      9.52106      2.18360      1.62561        -0.011881      0.005011      0.001463
     12.67704      5.95295      3.30358         0.002054      0.002489     -0.001062
      2.79842     10.23588      1.64178        -0.000079     -0.002677      0.001827
      2.88940      2.22764      3.40860         0.011209     -0.001955     -0.000615
     11.12441      6.54473     14.16304         0.000739      0.001694     -0.002966
     11.57573      7.48453      0.21203         0.001792     -0.000725     -0.000071
      6.82121      9.42048      9.62270        -0.008427      0.000319     -0.002511
      7.45594      7.88069      6.05524         0.001182      0.001270      0.002277
     10.40465      8.59593     11.01370         0.002529     -0.000367     -0.000916
      9.77046     10.11855     14.58377        -0.003062      0.000002     -0.003685
      6.15449     11.46634      6.46721         0.003825     -0.001187      0.003010
      3.92917      8.59543      4.92068         0.000533      0.000940      0.000958
      7.02801      9.89112      2.51260        -0.006896      0.003058      0.002082
      8.49947      6.30388      2.60654         0.009836     -0.004950     -0.002458
     11.02788      7.11908      7.30471        -0.008348      0.002679     -0.001571
     13.84456     10.33420      8.21206        -0.005102      0.003202     -0.004948
      1.58786      3.43250      6.88618        -0.004554      0.005025      0.002092
      4.75342      6.33854      8.34196         0.016555     -0.009095      0.001656
     10.71120      9.28761      3.83854        -0.005927     -0.000386     -0.002482
     13.15410     12.28201      5.24357         0.002484     -0.000590      0.003958
      5.56154      1.98595     14.59287        -0.001578     -0.000361     -0.001020
      9.06982     12.30843     11.12039         0.002266     -0.002193      0.000082
     10.15551     11.23646      0.57758         0.004815     -0.003302     -0.000849
      6.57228      1.21453      4.19018        -0.002820      0.000470      0.000753
      4.70962      4.13156     11.66253         0.002666      0.001132      0.000185
      2.42011      1.30612      9.99428        -0.001001     -0.001037     -0.001288
      5.50260      2.57414      7.70702        -0.022590      0.011704      0.000461
     10.02485     10.89061      7.59965         0.014073     -0.008718      0.001758
      3.77512      4.46265      2.13395        -0.005384      0.003688      0.002610
     10.37953      4.49899      8.25749        -0.006289     -0.004456     -0.003336
      6.28890      4.61324     13.87831         0.000906     -0.005907      0.004245
      9.56478      6.07606     11.94786         0.003679      0.001336     -0.001980
      5.22446      8.98421      7.39969         0.000302      0.000535      0.001122
     12.03166      9.11358     13.22928         0.000845     -0.000487      0.000229
      6.16010      7.50135      3.61301        -0.000678     -0.003566     -0.001968
      9.38680      8.70757      1.44863         0.000674      0.005991      0.001727
      3.71876      1.52011     12.46071         0.000906      0.000699     -0.000402
     11.74194     11.72320      2.82326         0.002785     -0.000694     -0.002998
      7.68378     11.95714      8.75931         0.000912     -0.007642      0.003099
      7.84860      1.50839      6.64520         0.001229      0.005619     -0.003091
     14.77902     11.97281     14.48926        -0.005626      0.002763      0.001902
      2.88931      5.45712      5.65369        -0.000085      0.000178     -0.001277
     13.33799      6.84720      8.03861         0.001875      0.006982      0.001955
     13.98526      8.93759     10.18066         0.000229     -0.010450      0.001839
 -----------------------------------------------------------------------------------
    total drift:                               -0.000604      0.001854      0.002073
